# The filling of voids for F1-1: Sc2SnI8

Its self-consistent runs, the preliminary ones and those for corrections included. Energies and band edges depend on the cutoff and k-points, and different programs and functionals share no zero
| Program | Functional | Cutoff (eV) | Cell | Å³/atom | k-points | Energy (eV) | Pressure (GPa) | Largest force (eV/Å) |
| --- | --- | --- | --- | --- | --- | --- | --- | --- |
| VASP | r2scan+rvv10 (spin) | 500 | Sc4Sn2I16 | 39.310 | 7 | −518.33041 |  | 0.0265 |
| VASP | r2scan+rvv10 | 600 | Sc4Sn2I16 | 39.281 | 4 | −518.39593 | 0.005 | 0.0025 |
| VASP | r2scan+rvv10 (spin) | 500 | Sc4Sn2I16H2 | 36.969 | 5 | −522.77728 |  | 0.1535 |
| VASP | r2scan+rvv10 | 600 | Sc4Sn2I16H2 | 37.039 | 4 | −522.98948 | −0.004 | 0.0268 |
| VASP | r2scan+rvv10 (spin) | 500 | Sc4Sn2I16H2 | 36.517 | 7 | −522.43095 |  | 0.1804 |
| VASP | r2scan+rvv10 | 600 | Sc4Sn2I16H2 | 36.655 | 4 | −522.50463 | 0.005 | 0.0142 |
| VASP | r2scan+rvv10 (spin) | 500 | Sc4Sn2I16H2 | 37.039 | 5 | −522.92575 |  | 0.0190 |
| VASP | r2scan+rvv10 | 600 | Sc4Sn2I16H2 | 36.992 | 5 | −523.00287 | 0.001 | 0.0025 |
| VASP | r2scan+rvv10 | 600 | Sc4Sn2I16H2 | 36.995 | 13 | −523.00414 | 0.002 | 0.0021 |
| VASP | r2scan+rvv10 (spin) | 500 | H2 | 11.780 | 30 | −6.81535 |  | 0.0908 |
| VASP | r2scan+rvv10 | 600 | H2 | 12.342 | 18 | −6.82594 | −0.005 | 0.0026 |
| VASP | r2scan+rvv10 | 600 | H2 | 92.853 | 18 | −6.81724 | 0.263 | 0.1970 |
| VASP | r2scan+rvv10 | 600 | H2 | 10.020 | 6 | −6.82759 | 0.105 | 0.0569 |
| VASP | r2scan+rvv10 | 600 | H2 | 62.353 | 22 | −6.81759 | 0.245 | 0.1368 |
| VASP | r2scan+rvv10 | 600 | H2 | 10.009 | 6 | −6.82735 | −0.020 | 0.0060 |
| VASP | r2scan+rvv10 (spin) | 500 | Sc2I6 | 40.857 | 4 | −184.59865 |  | 0.0376 |
| VASP | r2scan+rvv10 | 600 | Sc2I6 | 38.146 | 4 | −184.68624 | −0.011 | 0.0019 |
| VASP | r2scan+rvv10 | 600 | Sc2I6 | 38.146 | 15 | −184.68634 | −0.013 | 0.0025 |
| VASP | r2scan+rvv10 (spin) | 500 | Sn3I6 | 40.501 | 7 | −223.63138 |  | 0.0540 |
| VASP | r2scan+rvv10 | 600 | Sn3I6 | 38.609 | 6 | −223.70670 | 0.012 | 0.0159 |
| VASP | r2scan+rvv10 | 600 | Sn3I6 | 38.609 | 20 | −223.69228 | 0.030 | 0.0312 |
| VASP | r2scan+rvv10 (spin) | 500 | H4 | 13.946 | 24 | −13.63070 |  | 0.0919 |
| VASP | r2scan+rvv10 | 600 | H4 | 11.518 | 16 | −13.65658 | 0.007 | 0.0060 |
| VASP | r2scan+rvv10 | 600 | H4 | 12.480 | 18 | −13.65731 | −0.001 | 0.0024 |
| VASP | r2scan+rvv10 | 600 | H4 | 12.480 | 80 | −13.65721 | −0.220 | 0.0022 |
| VASP | r2scan+rvv10 (spin) | 500 | Sn5I10 | 43.650 | 4 | −372.75196 |  | 0.0657 |
| VASP | r2scan+rvv10 | 600 | Sn5I10 | 40.909 | 4 | −372.88663 | −0.009 | 0.0076 |
| VASP | r2scan+rvv10 | 600 | Sn5I10 | 40.909 | 8 | −372.89986 | 0.002 | 0.0093 |
| VASP | r2scan+rvv10 | 600 | Sc4Sn2I16H2 | 36.995 | 7 | −523.00326 | −0.023 | 0.0023 |
